# Excerpts of the magnetic runs: CsRbTlCoCl6 (part 1 of 3)

The nominal charges in CsRbTlCoCl6 are Cs +1, Rb +1, Tl +1, Co +3 and Cl -1.

Starting structure, polymorph F2 (state F2-1), as r²SCAN+rVV10 relaxed it
atoms  volume (Å³ an atom)
40     30.202

Our DFT code, linear response in r²SCAN+U, polymorph F2, in a first state, with U in = Co 4.0 eV, cell repeated 1×1×1
Crystal: 40 atoms, lattice volume = 1208.093 Å³
Co (atom 24 and its equivalents): n₀ = 7.2527, χ₀ = -0.0815 eV⁻¹, χ = -0.0618 eV⁻¹, U = 3.927 eV
Co (atom 25 and its equivalents): n₀ = 7.2505, χ₀ = -0.0809 eV⁻¹, χ = -0.0614 eV⁻¹, U = 3.915 eV
Co (atom 26 and its equivalents): n₀ = 7.2327, χ₀ = -0.0747 eV⁻¹, χ = -0.0582 eV⁻¹, U = 3.808 eV
Co (atom 27 and its equivalents): n₀ = 7.2460, χ₀ = -0.0762 eV⁻¹, χ = -0.0589 eV⁻¹, U = 3.873 eV

Our DFT code, linear response in r²SCAN+U, polymorph F2, in the lowest state of the search below, with U in = Co 3.88 eV, cell repeated 1×1×1
Crystal: 40 atoms, lattice volume = 1208.093 Å³
Co (atom 24 and its equivalents): n₀ = 7.2560, χ₀ = -0.0828 eV⁻¹, χ = -0.0613 eV⁻¹, U = 4.240 eV
Co (atom 25 and its equivalents): n₀ = 7.2536, χ₀ = -0.0822 eV⁻¹, χ = -0.0610 eV⁻¹, U = 4.224 eV
Co (atom 26 and its equivalents): n₀ = 7.2393, χ₀ = -0.0764 eV⁻¹, χ = -0.0581 eV⁻¹, U = 4.117 eV
Co (atom 27 and its equivalents): n₀ = 7.2505, χ₀ = -0.0786 eV⁻¹, χ = -0.0590 eV⁻¹, U = 4.214 eV



Occupation-matrix control in r²SCAN+U, polymorph F2, Co with 7 electrons: 12 of 12 starts converged (the shell has 10 high-spin fillings), and the lowest 10 are listed
start                            above lowest (eV an ion)  gap (eV)  moments (μB)
↑ z2 xz yz x2-y2 xy, ↓ z2 yz     0.0000                    1.81      Co |m| 2.61 to 2.69
↑ z2 xz yz x2-y2 xy, ↓ z2 xz     0.0008                    1.81      Co |m| 2.61 to 2.69
↑ z2 xz yz x2-y2 xy, ↓ x2-y2 xy  0.0030                    1.81      Co |m| 2.61 to 2.69
↑ z2 xz yz x2-y2 xy, ↓ yz x2-y2  0.4815                    1.57      Co |m| 2.64 to 2.73
↑ z2 xz yz x2-y2 xy, ↓ z2 xy     0.4922                    1.60      Co |m| 2.64 to 2.73
↑ z2 xz yz x2-y2 xy, ↓ xz x2-y2  0.4973                    1.58      Co |m| 2.65 to 2.73
↑ z2 xz yz x2-y2 xy, ↓ yz xy     0.5490                    1.83      Co |m| 2.66 to 2.68
↑ z2 xz yz x2-y2 xy, ↓ xz xy     0.5651                    1.79      Co |m| 2.66 to 2.68
↑ z2 xz yz x2-y2 xy, ↓ xz yz     0.5941                    1.77      Co |m| 2.66 to 2.68
↑ z2 xz yz x2-y2 xy, ↓ z2 x2-y2  0.6752                    1.60      Co |m| 2.61 to 2.79

Our DFT code, U-ramping in r²SCAN+U, polymorph F2 (some columns)
ramp step   1: up U = 0.0000 eV  F+E_penalty+E_count = -128282.54763911 eV  (n_scf = 57, accepted)
ramp step   2: up U = 0.2500 eV  F+E_penalty+E_count = -128282.35510960 eV  (n_scf = 29, accepted)
ramp step   3: up U = 0.5000 eV  F+E_penalty+E_count = -128282.16714752 eV  (n_scf = 27, accepted)
ramp step   4: up U = 1.0000 eV  F+E_penalty+E_count = -128281.80419470 eV  (n_scf = 30, accepted)
ramp step   5: up U = 1.5000 eV  F+E_penalty+E_count = -128281.45763888 eV  (n_scf = 32, accepted)
ramp step   6: up U = 2.2500 eV  F+E_penalty+E_count = -128280.96678291 eV  (n_scf = 37, accepted)
ramp step   7: up U = 3.0000 eV  F+E_penalty+E_count = -128280.50877723 eV  (n_scf = 41, accepted)
ramp step   8: up U = 3.7500 eV  F+E_penalty+E_count = -128280.08173097 eV  (n_scf = 42, accepted)
ramp step   9: up U = 3.8800 eV  F+E_penalty+E_count = -128280.01072642 eV  (n_scf = 26, accepted)

The routes to the ground state at that U, polymorph F2. Each is named for its start, which the run is free to leave. The fillings tried have the nominal charge's count of electrons, or one within an electron of it. Where none of them beat the state that the search began with, an element's lowest filling is that state's
route                          E (eV)         gap (eV)  moments (μB)
lowest of all                  -128280.02866  1.812     Co +2.61,+2.62,+2.69,+2.68
each element's lowest filling  -128280.02865  1.812     Co +2.61,+2.62,+2.69,+2.68
Our code's search              -128279.95492  1.785     Co -2.61,-2.62,+2.69,+2.68
U-ramping                      -128280.01073  1.811     Co +2.61,+2.62,+2.69,+2.68

Unlike fillings after relaxation of the cell and atoms in r²SCAN+U+D4, polymorph F2. The spin orders are calculated on filling 1
state      atoms  volume (Å³ an atom)  space group  E (eV)         gap (eV)  moments (μB)
filling 1  40     31.112               P1           -128282.7405   1.92      Co +2.64,+2.64,+2.71,+2.70
filling 2  40     31.105               P1           -128282.73417  1.916     Co +2.64,+2.64,+2.71,+2.70
filling 3  40     30.881               P1           -128278.77382  1.813     Co +0.92,+0.91,+0.94,+0.95

The same in HSE06+D4, polymorph F2
state      E (eV)         gap (eV)  moments (μB)
filling 1  -128058.22614  2.514     Co +2.61,+2.61,+2.68,+2.67
filling 3  -128054.09592  2.429     Co +0.90,+0.89,+0.91,+0.91

The primitive cell to which the supercells and wavevectors below refer, and its spins, polymorph F2
a =   7.2619  -0.0056  -0.0031  (Å; length 7.262)
b =   0.1330  13.1084  -0.0053  (Å; length 13.109)
c =   3.3743   1.5377  13.0713  (Å; length 13.587)
element  fractional position   moment (μB)
Co       0.2205 0.5716 0.6861  +2.64
Co       0.7875 0.4359 0.3145  +2.64
Co       0.6315 0.0339 0.7495  +2.71
Co       0.5086 0.0009 0.9919  +2.70

Collinear spin orders in r²SCAN+U, polymorph F2: the lowest 14 of 34, each against parallel spins in its own supercell (rows of the matrix on the primitive cell)
supercell    spins     above parallel (meV a primitive cell)  gap (eV)
110/020/001  udddduuu  -0.658                                 1.95
110/020/001  uuuudddd  -0.597                                 1.94
101/010/002  uduududd  -0.577                                 1.95
200/010/001  uduududd  -0.569                                 1.95
101/010/002  uudddduu  -0.525                                 1.94
200/010/001  uudddduu  -0.524                                 1.94
100/010/001  uduu      -0.522                                 1.92
100/010/001  uudd      -0.502                                 1.91
101/010/002  udddduuu  -0.487                                 1.95
101/010/002  uuuudddd  -0.471                                 1.96
100/011/002  uduududd  -0.453                                 1.94
101/011/002  uudddduu  -0.428                                 1.95
110/020/001  uudddduu  -0.411                                 1.95
101/011/002  uduududd  -0.409                                 1.95

The order that is called the lowest from here on, polymorph F2
udddduuu in 110/020/001

Heisenberg fit, E = −Σ J s·s′ over pairs of unit spins within 8.75 Å, polymorph F2: 34 orders, rms energy 1.107 meV, rms miss of an order that is left out 0.159 meV
pair   distance (Å)  pairs a cell  J (meV)         error (meV)
Co–Co  3.17–3.17     1             0.965           0.028
Co–Co  6.10–6.10     1             -0.052          0.027
Co–Co  6.97–7.01     2             -0.028          0.017
Co–Co  7.26–7.26     4             -0.026          0.007
Co–Co  7.32–7.32     1             -0.037          0.021
Co–Co  7.39–7.39     1             -0.019          0.020
Co–Co  7.67–7.67     1             not determined
Co–Co  7.85–7.85     1             not determined
Co–Co  7.95–8.00     2             not determined
Co–Co  8.13–8.14     2             not determined
Co–Co  8.32–8.36     2             not determined
Co–Co  8.54–8.54     1             not determined
Co–Co  8.63–8.65     2             not determined

Our DFT code, HSE06, polymorph F2, the lowest order, run in supercell 110/020/001
Crystal: 80 atoms, lattice volume = 2488.976 Å³
Magnetization: 0.0000 μB (360.0000 up, 360.0000 down)
Absolute magnetization: 24.4493 μB (∫|ρ↑−ρ↓|, with the PAW one-centre terms)
E sigma→0 (E₀):  -256103.713798 eV

Our DFT code, HSE06, polymorph F2, a rival (uuuudddd in 110/020/001), run in supercell 110/020/001
Crystal: 80 atoms, lattice volume = 2488.976 Å³
Magnetization: 0.0000 μB (360.0000 up, 360.0000 down)
Absolute magnetization: 24.4450 μB (∫|ρ↑−ρ↓|, with the PAW one-centre terms)
E sigma→0 (E₀):  -256103.713664 eV

That rival above the lowest order, polymorph F2. It is the closest among the orders that fit one supercell with the lowest, kept their moments before the hybrid and differ from it in the fitted pairs' alignments. The hybrid's difference is rounded to a hundredth of a meV
functional  meV a primitive cell
r²SCAN+U    0.061
HSE06       0.070

Classical Monte Carlo on the fitted couplings, without anisotropy, polymorph F2. Those that aren't determined keep the damped fit's own values. The order parameter m is the root of the spins' share in their strongest wavevector, and the other columns are the largest cell's. χ is from the net moment's mean square with nothing subtracted, so in a cell with a net moment it grows with the cell
T (K)   m, 512 spins  m, 1440 spins  m, 3584 spins  C (k_B a spin)  χ (μB/T a spin)  net moment / saturation  wavevector
0.0882  0.637         0.780          0.727          1.09            1.2              0.004                    0.5 0.375 0.25
0.117   0.738         0.618          0.653          1.32            1.19             0.004                    0.5 0.375 0.25
0.155   0.522         0.376          0.345          1.13            1.35             0.006                    0.5 0.375 0.25
0.206   0.379         0.286          0.209          1.07            1.36             0.006                    0.5 0.375 0.25
0.274   0.296         0.211          0.138          0.88            1.47             0.008                    0.5 0.125 0.125
0.363   0.251         0.174          0.114          0.71            1.59             0.009                    0.5 0.375 0.25

Peaks in that Monte Carlo, polymorph F2
spins  peak of m's variance (K)  maximum of smoothed C (K)  its height (k_B a spin)
512    0.19                      0.155                      1.34
1440   0.14                      0.155                      1.15
3584   0.17                      0.126                      1.32
peak of m's variance for 8 sets of couplings drawn from the fit's errors, each cooled through half as many temperatures, 512 spins (K): 0.49, 0.22, 0.32, 0.29, 0.31, 0.26, 0.2, 0.38
their standard deviation (K): 0.09
m at the lowest temperature (0.0882 K), from the smallest cell to the largest: 0.637, 0.780, 0.727
the largest cell's strongest wavevector at the 10 temperatures below the peak: 0.5 0.375 0.25 at 10
its highest m there: 0.727

The lowest order after its own relaxation in r²SCAN+U+D4, polymorph F2. A supercell has its own k-mesh, so this energy doesn't compare with the primitive cell's
state         atoms  volume (Å³ an atom)  space group  E (eV)         gap (eV)  moments (μB)
lowest order  80     31.112               P1           -256565.52448  1.973     Co +2.64,-2.64,-2.71,-2.70,-2.64,+2.64,+2.71,+2.70



Our DFT code, the lowest of the runs with spin–orbit coupling, polymorph F2. Fully relativistic potentials give this energy a zero of its own.
  R²SCAN+U gives a shell that isn't half full too little orbital moment, in an f shell by several times, so its orbital and total
  moments here are unreliable
Magnetization: |M| = 0.0000 μB,  M = (+0.0000, +0.0000, -0.0000) μB
E sigma→0 (E₀):  -256133.052469 eV
--- Hubbard shell moments (per corrected site; Tr N in electrons; μ in μ_B) ---
  shell 0 (Co): Tr N=7.2399  μ_S=(+1.9299, +1.9299, +0.0000)  μ_L=(+0.0701, +0.0705, +0.0006)  μ=(+2.0000, +2.0004, +0.0006)
  shell 1 (Co): Tr N=7.2387  μ_S=(-1.9307, -1.9308, -0.0000)  μ_L=(-0.0704, -0.0707, -0.0007)  μ=(-2.0011, -2.0014, -0.0007)
  shell 2 (Co): Tr N=7.2257  μ_S=(-1.9463, -1.9462, +0.0000)  μ_L=(-0.0681, -0.0692, +0.0013)  μ=(-2.0144, -2.0155, +0.0013)
  shell 3 (Co): Tr N=7.2377  μ_S=(-1.9382, -1.9382, +0.0000)  μ_L=(-0.0627, -0.0672, +0.0022)  μ=(-2.0009, -2.0054, +0.0022)
  shell 4 (Co): Tr N=7.2399  μ_S=(-1.9299, -1.9299, -0.0000)  μ_L=(-0.0701, -0.0705, -0.0006)  μ=(-2.0000, -2.0004, -0.0006)
  (the other shells' lines are left out)

Our DFT code, high-frequency dielectric tensor by linear response in HSE06, polymorph F2, and the hybrid's share of exact exchange
  2.826    0.009   -0.021
  0.009    2.865    0.016
 -0.021    0.016    2.939
3 / trace = 3 / 8.631 = 0.348
Our DFT code warned that the k-mesh looks too coarse for this response.

On the structure relaxed in r2SCAN+EpsX+D4, polymorph F2 (80 atoms, P1, 30.778 Å³ an atom). The gaps are between the points of a coarse k-mesh, and so are upper limits
method and order                E (eV)         gap (eV)  net moment (μB)  moments (μB)
r2SCAN+EpsX+D4, lowest order    -256518.44404  4.453     0.0              Co +2.68,-2.68,-2.74,-2.74,-2.68,+2.68,+2.74,+2.74
r2SCAN+EpsX+D4, parallel spins  -256518.44284  4.433     24.0             Co +2.68,+2.68,+2.74,+2.74,+2.68,+2.68,+2.74,+2.74
HSE06+D4, lowest order          -256116.48026  2.808     0.0              Co +2.60,-2.61,-2.67,-2.67,-2.60,+2.61,+2.67,+2.67

The lowest order's own cell after that relaxation, and its moments over 0.3 μB, polymorph F2
a =  -3.3546  -1.5401 -13.0496  (Å; length 13.562)
b =  14.4431  -0.0187  -0.0063  (Å; length 14.443)
c =   7.0962 -13.0720  -0.0074  (Å; length 14.874)
element  fractional position   moment (μB)
Co       0.3132 0.3962 0.4289  +2.68
Co       0.6867 0.6116 0.5640  -2.69
Co       0.2490 0.3321 0.9664  -2.75
Co       0.0074 0.2542 0.9994  -2.74
Co       0.3132 0.8962 0.4289  -2.68
Co       0.6867 0.1116 0.5640  +2.69
Co       0.2490 0.8321 0.9664  +2.75
Co       0.0074 0.7542 0.9994  +2.74

Starting structure, polymorph F3 (state F3-98), as r²SCAN+rVV10 relaxed it
atoms  volume (Å³ an atom)
40     30.368

Our DFT code, linear response in r²SCAN+U, polymorph F3, in a first state, with U in = Co 4.0 eV, cell repeated 1×1×1
Crystal: 40 atoms, lattice volume = 1214.715 Å³
Co (atom 24 and its equivalents): n₀ = 7.2601, χ₀ = -0.0833 eV⁻¹, χ = -0.0618 eV⁻¹, U = 4.184 eV
Co (atom 25 and its equivalents): n₀ = 7.2459, χ₀ = -0.0770 eV⁻¹, χ = -0.0582 eV⁻¹, U = 4.180 eV
Co (atom 26 and its equivalents): n₀ = 7.2404, χ₀ = -0.0755 eV⁻¹, χ = -0.0575 eV⁻¹, U = 4.152 eV
Co (atom 27 and its equivalents): n₀ = 7.2516, χ₀ = -0.0817 eV⁻¹, χ = -0.0610 eV⁻¹, U = 4.162 eV

Our DFT code, linear response in r²SCAN+U, polymorph F3, in the lowest state of the search below, with U in = Co 4.17 eV, cell repeated 1×1×1
Crystal: 40 atoms, lattice volume = 1214.715 Å³
Co (atom 24 and its equivalents): n₀ = 7.2556, χ₀ = -0.0812 eV⁻¹, χ = -0.0607 eV⁻¹, U = 4.175 eV
Co (atom 25 and its equivalents): n₀ = 7.2416, χ₀ = -0.0741 eV⁻¹, χ = -0.0567 eV⁻¹, U = 4.143 eV
Co (atom 26 and its equivalents): n₀ = 7.2350, χ₀ = -0.0741 eV⁻¹, χ = -0.0566 eV⁻¹, U = 4.155 eV
Co (atom 27 and its equivalents): n₀ = 7.2471, χ₀ = -0.0796 eV⁻¹, χ = -0.0598 eV⁻¹, U = 4.155 eV

U by element, polymorph F3. The U used comes from the state before the last search, as the mean over that element's sites, and the last column is how far it moves when recalculated in that search's lowest state
element  U used (eV)  from             change (eV)
Co       4.17         linear response  -0.01

Occupation-matrix control in r²SCAN+U, polymorph F3, Co with 7 electrons: 12 of 12 starts converged (the shell has 10 high-spin fillings), and the lowest 10 are listed
start                            above lowest (eV an ion)  gap (eV)  moments (μB)
↑ z2 xz yz x2-y2 xy, ↓ x2-y2 xy  0.0000                    1.97      Co |m| 2.61 to 2.70
↑ z2 xz yz x2-y2 xy, ↓ yz x2-y2  0.0015                    1.97      Co |m| 2.61 to 2.70
↑ z2 xz yz x2-y2 xy, ↓ z2 xy     0.4673                    1.71      Co |m| 2.64 to 2.73
↑ z2 xz yz x2-y2 xy, ↓ z2 yz     0.4863                    1.60      Co |m| 2.65 to 2.73
↑ z2 xz yz x2-y2 xy, ↓ z2 xz     0.4887                    1.68      Co |m| 2.64 to 2.73
↑ z2 xz yz x2-y2 xy, ↓ xz x2-y2  0.4888                    1.68      Co |m| 2.64 to 2.73
↑ z2 xz yz x2-y2 xy, ↓ xz yz     0.5467                    1.94      Co |m| 2.65 to 2.68
↑ z2 xz yz x2-y2 xy, ↓ xz xy     0.5638                    1.92      Co |m| 2.66 to 2.68
↑ z2 xz yz x2-y2 xy, ↓ yz xy     0.5689                    2.02      Co |m| 2.66 to 2.68
↑ z2 xz yz x2-y2 xy, ↓ z2 x2-y2  0.6720                    1.71      Co |m| 2.61 to 2.79

The routes to the ground state at that U, polymorph F3. Each is named for its start, which the run is free to leave. The fillings tried have the nominal charge's count of electrons, or one within an electron of it. Where none of them beat the state that the search began with, an element's lowest filling is that state's
route                          E (eV)         gap (eV)  moments (μB)
lowest of all                  -128279.59476  1.974     Co +2.61,+2.70,+2.69,+2.62
each element's lowest filling  -128279.59475  1.974     Co +2.61,+2.70,+2.69,+2.62
Our code's search              -128279.58361  1.973     Co +2.61,+2.70,+2.69,-2.62
U-ramping                      not converged            none

Unlike fillings after relaxation of the cell and atoms in r²SCAN+U+D4, polymorph F3. The spin orders are calculated on filling 1
state      atoms  volume (Å³ an atom)  space group  E (eV)         gap (eV)  moments (μB)
filling 1  40     31.478               P1           -128282.34599  2.051     Co +2.64,+2.72,+2.71,+2.65
filling 2  40     31.213               P1           -128278.36766  1.911     Co +0.90,+0.94,+0.95,+0.93

The same in HSE06+D4, polymorph F3
state      E (eV)         gap (eV)  moments (μB)
filling 1  -128058.10111  2.642     Co +2.60,+2.68,+2.68,+2.61
filling 2  -128054.00446  2.507     Co +0.87,+0.90,+0.91,+0.91

The primitive cell to which the supercells and wavevectors below refer, and its spins, polymorph F3
a =   7.2845   0.0022  -0.0038  (Å; length 7.285)
b =  -0.1291  13.0168  -0.0011  (Å; length 13.017)
c =  -0.5121  -4.0893  13.2793  (Å; length 13.904)
element  fractional position   moment (μB)
Co       0.0059 0.3831 0.1710  +2.64
Co       0.5082 0.0190 0.5218  +2.71
Co       0.4728 0.0844 0.7551  +2.71
Co       0.9987 0.4885 0.4456  +2.65

Collinear spin orders in r²SCAN+U, polymorph F3: the lowest 14 of 25, each against parallel spins in its own supercell (rows of the matrix on the primitive cell)
supercell    spins     above parallel (meV a primitive cell)  gap (eV)
100/010/002  uudddduu  -5.410                                 2.07
100/010/001  uudd      -5.370                                 2.07
100/011/002  ududdudu  -5.354                                 2.08
101/011/002  uudddduu  -5.338                                 2.12
101/010/002  uudddduu  -5.303                                 2.13
100/011/002  uudddduu  -5.293                                 2.07
101/010/002  ududdudu  -5.272                                 2.12
100/010/001  udud      -5.253                                 2.06
101/010/002  uuuddddu  -3.232                                 2.12
101/010/002  udddduuu  -3.231                                 2.13
100/010/001  uuud      -3.218                                 2.06
101/011/002  udddduuu  -3.183                                 2.12
100/011/002  uuuddddu  -3.070                                 2.08
100/010/001  uddd      -3.059                                 2.07

The order that is called the lowest from here on, polymorph F3
uudddduu in 100/010/002

Heisenberg fit, E = −Σ J s·s′ over pairs of unit spins within 8.25 Å, polymorph F3: 25 orders, rms energy 3.568 meV, rms miss of an order that is left out 0.016 meV
pair   distance (Å)  pairs a cell  J (meV)  error (meV)
Co–Co  3.12–3.13     1             -1.060   0.003
Co–Co  3.66–3.66     1             -1.510   0.003
Co–Co  6.96–6.97     2             0.006    0.002
Co–Co  7.28–7.28     4             -0.011   0.001
Co–Co  7.41–7.41     1             0.002    0.003
Co–Co  7.50–7.50     1             -0.020   0.003
Co–Co  7.56–7.56     1             -0.032   0.003
Co–Co  7.58–7.58     1             -0.018   0.003
Co–Co  7.62–7.62     1             -0.036   0.003
Co–Co  7.96–7.96     1             -0.027   0.003

Our DFT code, HSE06, polymorph F3, the lowest order, run in supercell 100/010/002
Crystal: 80 atoms, lattice volume = 2518.202 Å³
Magnetization: 0.0000 μB (360.0000 up, 360.0000 down)
Absolute magnetization: 24.1510 μB (∫|ρ↑−ρ↓|, with the PAW one-centre terms)
E sigma→0 (E₀):  -256103.236743 eV

Our DFT code, HSE06, polymorph F3, a rival (uudd in 100/010/001), run in supercell 100/010/002
Crystal: 80 atoms, lattice volume = 2518.202 Å³
Magnetization: 0.0000 μB (360.0000 up, 360.0000 down)
Absolute magnetization: 24.1388 μB (∫|ρ↑−ρ↓|, with the PAW one-centre terms)
E sigma→0 (E₀):  -256103.236655 eV

That rival above the lowest order, polymorph F3. It is the closest among the orders that fit one supercell with the lowest, kept their moments before the hybrid and differ from it in the fitted pairs' alignments. The hybrid's difference is rounded to a hundredth of a meV
functional  meV a primitive cell
r²SCAN+U    0.040
HSE06       0.040

Classical Monte Carlo on the fitted couplings, without anisotropy, polymorph F3. The order parameter m is the root of the spins' share in their strongest wavevector, and the other columns are the largest cell's. χ is from the net moment's mean square with nothing subtracted, so in a cell with a net moment it grows with the cell
T (K)  m, 384 spins  m, 1440 spins  m, 3584 spins  C (k_B a spin)  χ (μB/T a spin)  net moment / saturation  wavevector
0.127  0.818         0.795          0.779          0.97            0.114            0.001                    0 0 0.5
0.168  0.724         0.702          0.678          1.15            0.114            0.002                    0 0 0.5
0.223  0.523         0.515          0.445          1.05            0.11             0.002                    0 0 0.5
0.296  0.278         0.193          0.125          0.67            0.101            0.002                    0.071 0.125 0.5
0.393  0.237         0.139          0.095          0.70            0.099            0.002                    0.071 0.875 0.625
0.521  0.219         0.125          0.086          0.66            0.108            0.003                    0 0 0.375

Peaks in that Monte Carlo, polymorph F3
spins  peak of m's variance (K)  maximum of smoothed C (K)  its height (k_B a spin)
384    0.25                      0.223                      1.37
1440   0.24                      0.168                      1.27
3584   0.25                      0.194                      1.34
peak of m's variance for 8 sets of couplings drawn from the fit's errors, each cooled through half as many temperatures, 384 spins (K): 0.26, 0.26, 0.26, 0.27, 0.22, 0.27, 0.23, 0.23
their standard deviation (K): 0.02
m at the lowest temperature (0.127 K), from the smallest cell to the largest: 0.818, 0.795, 0.779
the largest cell's strongest wavevector at the 10 temperatures below the peak: 0 0 0.5 at 10
its highest m there: 0.779

The lowest order after its own relaxation in r²SCAN+U+D4, polymorph F3. A supercell has its own k-mesh, so this energy doesn't compare with the primitive cell's
state         atoms  volume (Å³ an atom)  space group  E (eV)         gap (eV)  moments (μB)
lowest order  80     31.466               P1           -256564.70382  2.054     Co +2.64,+2.72,-2.71,-2.65,-2.64,-2.72,+2.71,+2.65



Our DFT code, the lowest of the runs with spin–orbit coupling, polymorph F3. Fully relativistic potentials give this energy a zero of its own.
  R²SCAN+U gives a shell that isn't half full too little orbital moment, in an f shell by several times, so its orbital and total
  moments here are unreliable
Magnetization: |M| = 0.0000 μB,  M = (-0.0000, +0.0000, +0.0000) μB
E sigma→0 (E₀):  -256132.241029 eV
--- Hubbard shell moments (per corrected site; Tr N in electrons; μ in μ_B) ---
  shell 0 (Co): Tr N=7.2400  μ_S=(+0.0000, +1.9304, +1.9304)  μ_L=(+0.0017, +0.0701, +0.0678)  μ=(+0.0017, +2.0005, +1.9982)
  shell 1 (Co): Tr N=7.2293  μ_S=(-0.0000, +1.9444, +1.9444)  μ_L=(+0.0002, +0.0651, +0.0707)  μ=(+0.0002, +2.0095, +2.0151)
  shell 2 (Co): Tr N=7.2212  μ_S=(+0.0000, -1.9492, -1.9491)  μ_L=(-0.0009, -0.0713, -0.0712)  μ=(-0.0009, -2.0205, -2.0203)
  shell 3 (Co): Tr N=7.2306  μ_S=(+0.0001, -1.9368, -1.9367)  μ_L=(+0.0056, -0.0714, -0.0639)  μ=(+0.0057, -2.0083, -2.0005)
  shell 4 (Co): Tr N=7.2400  μ_S=(-0.0000, -1.9304, -1.9304)  μ_L=(-0.0017, -0.0701, -0.0678)  μ=(-0.0017, -2.0005, -1.9982)
  (the other shells' lines are left out)

Our DFT code, high-frequency dielectric tensor by linear response in HSE06, polymorph F3, and the hybrid's share of exact exchange
  2.822   -0.015   -0.008
 -0.015    2.784   -0.004
 -0.008   -0.004    2.856
3 / trace = 3 / 8.462 = 0.355
Our DFT code warned that the k-mesh looks too coarse for this response.

On the structure relaxed in r2SCAN+EpsX+D4, polymorph F3 (80 atoms, P1, 31.029 Å³ an atom). The gaps are between the points of a coarse k-mesh, and so are upper limits
method and order                E (eV)         gap (eV)  net moment (μB)  moments (μB)
r2SCAN+EpsX+D4, lowest order    -256517.04746  4.604     0.0              Co +2.68,+2.75,-2.74,-2.68,-2.68,-2.75,+2.74,+2.68
r2SCAN+EpsX+D4, parallel spins  -256517.03665  4.598     24.0             Co +2.68,+2.75,+2.74,+2.68,+2.68,+2.75,+2.74,+2.68
HSE06+D4, lowest order          -256116.26986  2.927     0.0              Co +2.59,+2.67,-2.67,-2.60,-2.59,-2.67,+2.67,+2.60

The lowest order's own cell after that relaxation, and its moments over 0.3 μB, polymorph F3
a =   7.2367   0.0026  -0.0019  (Å; length 7.237)
b =  -0.1276  13.0032  -0.0170  (Å; length 13.004)
c =  -1.1386   4.8007  26.3731  (Å; length 26.831)
element  fractional position   moment (μB)
Co       0.0060 0.2977 0.0860  +2.68
Co       0.5071 0.7580 0.2606  +2.75
Co       0.4713 0.7080 0.3773  -2.74
Co       0.0006 0.2649 0.2238  -2.68
Co       0.0060 0.7977 0.5860  -2.68
Co       0.5071 0.2580 0.7606  -2.75
Co       0.4713 0.2080 0.8773  +2.74
Co       0.0006 0.7649 0.7238  +2.68

Starting structure, polymorph S383, as r²SCAN+rVV10 relaxed it
atoms  volume (Å³ an atom)
40     30.399

Our DFT code, linear response in r²SCAN+U, polymorph S383, in a first state, with U in = Co 4.0 eV, cell repeated 1×1×1
Crystal: 40 atoms, lattice volume = 1215.977 Å³
Co (atom 24 and its equivalents): n₀ = 7.2555, χ₀ = -0.0811 eV⁻¹, χ = -0.0607 eV⁻¹, U = 4.150 eV
Co (atom 25 and its equivalents): n₀ = 7.2533, χ₀ = -0.0819 eV⁻¹, χ = -0.0610 eV⁻¹, U = 4.187 eV
Co (atom 26 and its equivalents): n₀ = 7.2470, χ₀ = -0.0765 eV⁻¹, χ = -0.0579 eV⁻¹, U = 4.182 eV
Co (atom 27 and its equivalents): n₀ = 7.2387, χ₀ = -0.0761 eV⁻¹, χ = -0.0579 eV⁻¹, U = 4.124 eV

Our DFT code, linear response in r²SCAN+U, polymorph S383, in the lowest state of the search below, with U in = Co 4.16 eV, cell repeated 1×1×1
Crystal: 40 atoms, lattice volume = 1215.977 Å³
Co (atom 24 and its equivalents): n₀ = 7.2512, χ₀ = -0.0793 eV⁻¹, χ = -0.0597 eV⁻¹, U = 4.141 eV
Co (atom 25 and its equivalents): n₀ = 7.2490, χ₀ = -0.0800 eV⁻¹, χ = -0.0599 eV⁻¹, U = 4.178 eV
Co (atom 26 and its equivalents): n₀ = 7.2431, χ₀ = -0.0747 eV⁻¹, χ = -0.0569 eV⁻¹, U = 4.172 eV
Co (atom 27 and its equivalents): n₀ = 7.2347, χ₀ = -0.0743 eV⁻¹, χ = -0.0569 eV⁻¹, U = 4.111 eV

U by element, polymorph S383. The U used comes from the state before the last search, as the mean over that element's sites, and the last column is how far it moves when recalculated in that search's lowest state
element  U used (eV)  from             change (eV)
Co       4.16         linear response  -0.01

Occupation-matrix control in r²SCAN+U, polymorph S383, Co with 7 electrons: 12 of 12 starts converged (the shell has 10 high-spin fillings), and the lowest 10 are listed
start                            above lowest (eV an ion)  gap (eV)  moments (μB)
↑ z2 xz yz x2-y2 xy, ↓ x2-y2 xy  0.0000                    1.98      Co |m| 2.61 to 2.70
↑ z2 xz yz x2-y2 xy, ↓ z2 xz     0.0001                    1.98      Co |m| 2.61 to 2.70
↑ z2 xz yz x2-y2 xy, ↓ xz x2-y2  0.4722                    1.60      Co |m| 2.64 to 2.74
↑ z2 xz yz x2-y2 xy, ↓ z2 yz     0.4746                    1.59      Co |m| 2.64 to 2.74
↑ z2 xz yz x2-y2 xy, ↓ yz x2-y2  0.4746                    1.59      Co |m| 2.64 to 2.74
↑ z2 xz yz x2-y2 xy, ↓ z2 xy     0.4875                    1.66      Co |m| 2.65 to 2.74
↑ z2 xz yz x2-y2 xy, ↓ xz yz     0.5243                    1.95      Co |m| 2.66 to 2.68
↑ z2 xz yz x2-y2 xy, ↓ xz xy     0.5668                    1.91      Co |m| 2.66 to 2.69
↑ z2 xz yz x2-y2 xy, ↓ yz xy     0.5759                    1.92      Co |m| 2.66 to 2.69
↑ z2 xz yz x2-y2 xy, ↓ z2 x2-y2  0.6611                    1.69      Co |m| 2.61 to 2.79

The routes to the ground state at that U, polymorph S383. Each is named for its start, which the run is free to leave. The fillings tried have the nominal charge's count of electrons, or one within an electron of it. Where none of them beat the state that the search began with, an element's lowest filling is that state's
route                          E (eV)         gap (eV)  moments (μB)
lowest of all                  -128279.66068  1.978     Co -2.61,+2.61,+2.70,+2.68
each element's lowest filling  -128279.65454  1.978     Co +2.61,+2.62,+2.70,+2.68
Our code's search              -128279.66068  1.978     Co -2.61,+2.61,+2.70,+2.68
U-ramping                      not converged            none

Unlike fillings after relaxation of the cell and atoms in r²SCAN+U+D4, polymorph S383. The spin orders are calculated on filling 1
state      atoms  volume (Å³ an atom)  space group  E (eV)         gap (eV)  moments (μB)
filling 1  40     31.374               P1           -128282.37931  2.063     Co +2.64,+2.64,+2.72,+2.70
filling 2  40     31.203               P1           -128278.40486  1.989     Co +0.92,+0.92,+0.94,+0.95

The same in HSE06+D4, polymorph S383
state      E (eV)         gap (eV)  moments (μB)
filling 1  -128058.05109  2.67      Co +2.60,+2.61,+2.68,+2.67
filling 2  -128053.92995  2.553     Co +0.90,+0.90,+0.91,+0.91

The primitive cell to which the supercells and wavevectors below refer, and its spins, polymorph S383
a =   7.3159   0.0037  -0.0026  (Å; length 7.316)
b =   0.0266  12.6685  -0.0177  (Å; length 12.669)
c =   0.2278   4.2031  13.5347  (Å; length 14.174)
element  fractional position   moment (μB)
Co       0.5305 0.0165 0.5564  +2.64
Co       0.4399 0.8910 0.8457  +2.65
Co       0.9675 0.5270 0.4817  +2.72
Co       0.9668 0.5779 0.2473  +2.70

Collinear spin orders in r²SCAN+U, polymorph S383: the lowest 14 of 28, each against parallel spins in its own supercell (rows of the matrix on the primitive cell)
supercell    spins     above parallel (meV a primitive cell)  gap (eV)
101/010/002  uduududd  -5.116                                 2.12
200/010/001  uduududd  -5.111                                 2.11
101/011/002  uuuudddd  -5.072                                 2.10
110/020/001  uuuudddd  -5.053                                 2.12
100/020/001  uudddduu  -5.017                                 2.09
110/020/001  uudddduu  -5.016                                 2.10
100/010/002  udddduuu  -5.009                                 2.06
200/010/001  udddduuu  -4.982                                 2.12
100/010/001  uddd      -4.967                                 2.04
100/010/001  uduu      -4.834                                 2.06
110/020/001  uuuddddu  -3.419                                 2.10
100/010/001  uddu      -3.375                                 2.05
110/020/001  uududdud  -3.350                                 2.12
200/010/001  udduduud  -3.331                                 2.11

The order that is called the lowest from here on, polymorph S383
uduududd in 101/010/002

Heisenberg fit, E = −Σ J s·s′ over pairs of unit spins within 8.0 Å, polymorph S383: 28 orders, rms energy 3.487 meV, rms miss of an order that is left out 0.038 meV
pair   distance (Å)  pairs a cell  J (meV)  error (meV)
Co–Co  3.19–3.19     1             0.825    0.006
Co–Co  3.98–3.98     1             -2.363   0.006
Co–Co  6.80–6.80     1             -0.014   0.006
Co–Co  7.01–7.01     1             -0.017   0.006
Co–Co  7.09–7.09     1             -0.016   0.006
Co–Co  7.31–7.32     5             -0.020   0.001
Co–Co  7.47–7.47     1             -0.058   0.006
Co–Co  7.78–7.79     2             -0.018   0.004
Co–Co  7.83–7.83     1             0.003    0.006
Co–Co  7.93–7.93     1             -0.004   0.006

Our DFT code, HSE06, polymorph S383, the lowest order, run in supercell 101/010/002
Crystal: 80 atoms, lattice volume = 2509.911 Å³
Magnetization: 0.0000 μB (360.0000 up, 360.0000 down)
Absolute magnetization: 24.3158 μB (∫|ρ↑−ρ↓|, with the PAW one-centre terms)
E sigma→0 (E₀):  -256103.325082 eV

Our DFT code, HSE06, polymorph S383, a rival (uddd in 100/010/001), run in supercell 101/010/002
Crystal: 80 atoms, lattice volume = 2509.911 Å³
Magnetization: -12.0000 μB (354.0000 up, 366.0000 down)
Absolute magnetization: 24.3384 μB (∫|ρ↑−ρ↓|, with the PAW one-centre terms)
E sigma→0 (E₀):  -256103.323870 eV


Classical Monte Carlo on the fitted couplings, without anisotropy, polymorph S383. The order parameter m is the root of the spins' share in their strongest wavevector, and the other columns are the largest cell's. χ is from the net moment's mean square with nothing subtracted, so in a cell with a net moment it grows with the cell
T (K)  m, 384 spins  m, 1440 spins  m, 3584 spins  C (k_B a spin)  χ (μB/T a spin)  net moment / saturation  wavevector
0.197  0.353         0.287          0.188          0.84            1.88             0.007                    0.429 0.25 0.5
0.261  0.289         0.182          0.125          0.98            1.88             0.008                    0.429 0.25 0.375
0.346  0.263         0.152          0.105          0.78            2.04             0.010                    0.429 0.375 0.75
0.459  0.246         0.140          0.094          0.74            1.73             0.011                    0.429 0.25 0.5

Peaks in that Monte Carlo, polymorph S383
spins  peak of m's variance (K)  maximum of smoothed C (K)  its height (k_B a spin)
384    0.21                      0.3                        0.87
1440   0.2                       0.226                      1.06
3584   0.21                      0.226                      0.99
peak of m's variance for 8 sets of couplings drawn from the fit's errors, each cooled through half as many temperatures, 384 spins (K): 0.2, 0.25, 0.23, 0.22, 0.23, 0.23, 0.23, 0.23
their standard deviation (K): 0.01
m at the lowest temperature (0.197 K), from the smallest cell to the largest: 0.353, 0.287, 0.188
the largest cell's strongest wavevector at the 1 temperatures below the peak: 0.429 0.25 0.5 at 1
its highest m there: 0.188, too low to establish an order with one wavevector

The lowest order after its own relaxation in r²SCAN+U+D4, polymorph S383. A supercell has its own k-mesh, so this energy doesn't compare with the primitive cell's
state         atoms  volume (Å³ an atom)  space group  E (eV)         gap (eV)  moments (μB)
lowest order  80     31.374               P1           -256564.81825  2.135     Co +2.64,-2.64,+2.72,+2.70,-2.64,+2.64,-2.72,-2.70

